# The study of a defect for MgZn2OF4: Mg5Zn4O2F14

Its self-consistent runs, the preliminary ones and those for corrections included. Energies and band edges depend on the cutoff and k-points, and different programs and functionals share no zero. A gap that is reported also takes in k-points off these meshes
| Program | Functional | Cutoff (eV) | Cell | Å³/atom | k-points | Energy (eV) | Band edges on its mesh (eV) | Pressure (GPa) | Largest force (eV/Å) |
| --- | --- | --- | --- | --- | --- | --- | --- | --- | --- |
| Our DFT code | r2scan+rvv10 | 500 | Mg2Zn4O2F8 | 11.099 | 18 | −24778.53019 | 5.3519 7.8957 | 0.044 | 0.0909 |
| Our DFT code | r2scan+rvv10 | 500 | Mg2Zn4O2F8 | 11.107 | 18 | −24778.53264 | 5.3713 7.9235 | 0.006 | 0.0035 |
| Our DFT code | r2scan+rvv10 | 500 | Mg2Zn4O2F8 | 11.107 | 55 | −24778.53261 | 5.3712 7.9235 | 0.006 | 0.0034 |
| Our DFT code | r2scan (the frozen core as stored) | 500 | Mg2Zn4O2F8 | 11.107 | 18 | −24787.11964 | 5.3779 7.9849 | 1.237 | 0.0100 |
| Our DFT code | r2scan (the frozen core as stored) | 500 | Mg2Zn4O2F8 | 11.107 | 55 | −24787.11961 | 5.3779 7.9849 | 1.238 | 0.0100 |
| Our DFT code | r2scan (the frozen core as stored) | 500 | Mg2Zn4O2F8 | 11.107 | 55 | −24787.11961 | 5.3779 7.9849 |  |  |
| Our DFT code | hse06 (the frozen core as stored) | 500 | Mg2Zn4O2F8 | 11.107 | 22 | −24738.22826 | 4.4034 8.4005 |  |  |
| Our DFT code | r2scan (the frozen core as stored) | 500 | Mg2Zn4O2F8 | 11.107 | 30 | −24787.11963 | 5.3779 7.9849 | 1.238 | 0.0100 |
| VASP | r2scan | 420 | Mg2Zn4O2F8 | 11.107 | 30 | −125.66817 |  | −3.982 | 0.1260 |
| VASP | r2scan+rvv10 | 420 | Mg2Zn4O2F8 | 11.107 | 30 | −121.68622 |  | −5.199 | 0.1234 |
| Our DFT code | r2scan | 500 | Mg2Zn4O2F8 | 11.107 | 18 | −24787.11583 | 5.3833 7.9867 | 1.259 | 0.0105 |
| Our DFT code | r2scan | 500 | Mg2Zn4O2F8 | 11.107 | 55 | −24787.11580 | 5.3833 7.9866 | 1.259 | 0.0106 |
| Our DFT code | r2scan | 500 | Mg2Zn4O2F8 | 11.107 | 18 | −24787.11583 | 5.3833 7.9867 |  |  |
| Our DFT code | r2scan | 500 | Mg2Zn4O2F8 | 11.107 | 24 | −24787.11577 | 5.3834 7.9867 |  |  |
| VASP | r2scan+rvv10 | 420 | Ga4 | 19.199 | 120 | −44.13545 |  | −1.199 | 0.0065 |
| VASP | r2scan+rvv10 | 420 | Mg2 | 22.578 | 105 | −8.04282 |  | −0.419 | 0.0000 |
| VASP | r2scan+rvv10 (spin) | 420 | O2 | 764.940 | 1 | −11.34130 |  | −0.025 | 1.5171 |
| VASP | r2scan+rvv10 | 420 | Zn2 | 14.347 | 150 | −17.13515 |  | −1.587 | 0.0000 |
| Our DFT code | r2scan+rvv10 (spin) | 500 | Mg2F4 | 10.794 | 24 | −7101.04069 | 1.8489 9.8710 | −0.503 | 0.0111 |
| Our DFT code | r2scan+rvv10 | 500 | Mg2F4 | 10.754 | 18 | −7101.04112 | 1.8849 9.9322 | −0.099 | 0.0040 |
| Our DFT code | r2scan+rvv10 | 500 | Mg2F4 | 10.754 | 70 | −7101.04113 | 1.8849 9.9322 | −0.098 | 0.0040 |
| Our DFT code | r2scan+rvv10 (spin) | 500 | Zn2F4 | 11.515 | 24 | −9890.69301 | 3.2801 7.4971 | −1.147 | 0.0054 |
| Our DFT code | r2scan+rvv10 | 500 | Zn2F4 | 11.397 | 18 | −9890.69552 | 3.4541 7.6770 | 0.060 | 0.0054 |
| Our DFT code | r2scan+rvv10 | 500 | Zn2F4 | 11.397 | 69 | −9890.69556 | 3.4540 7.6770 | 0.060 | 0.0054 |
| Our DFT code | r2scan+rvv10 (spin) | 500 | Zn2O2 | 11.788 | 24 | −7787.06360 | 6.9848 8.1641 | −1.106 | 0.0189 |
| Our DFT code | r2scan+rvv10 | 500 | Zn2O2 | 11.715 | 21 | −7787.06373 | 7.0782 8.2696 | −0.177 | 0.0035 |
| Our DFT code | r2scan+rvv10 | 500 | Zn2O2 | 11.715 | 76 | −7787.06537 | 7.0767 8.2690 | −0.173 | 0.0034 |
| Our DFT code | r2scan+rvv10 (spin) | 500 | Zn2Ga4O8 | 10.312 | 8 | −26359.61193 | 7.8885 11.0782 | −1.500 | 0.0129 |
| Our DFT code | r2scan+rvv10 | 500 | Zn2Ga4O8 | 10.225 | 8 | −26359.61679 | 8.0212 11.2700 | 0.147 | 0.0349 |
| Our DFT code | r2scan+rvv10 | 500 | Zn2Ga4O8 | 10.225 | 20 | −26359.61727 | 8.0218 11.2699 | 0.149 | 0.0347 |

Its other runs
| Program | Run | Functional | Cutoff or basis | Atoms | k-mesh | Charge | Energy (eV) | Levels round the gap (eV) |
| --- | --- | --- | --- | --- | --- | --- | --- | --- |
| VASP | supercell | pbesol | 420 eV | 128 | one point |  | −612.52690 | 0.247 0.418 3.189 4.141 |
| VASP | supercell | pbesol | 420 eV | 128 | one point | +1 | −617.15237 | 0.192 0.330 3.055 3.976 |
| VASP | supercell | pbesol | 420 eV | 128 | one point | +1 | −617.25737 | 0.255 0.421 3.148 4.071 |
| VASP | supercell | pbesol | 420 eV | 128 | one point | -1 | −610.98202 | 0.534 3.132 4.049 4.215 |
| VASP | supercell | pbesol | 420 eV | 128 | one point | -1 | −610.98184 | 0.523 3.125 4.040 4.207 |
| VASP | supercell | pbesol | 420 eV | 128 | one point | -1 | −610.98049 | 0.527 3.127 4.043 4.211 |
| VASP | supercell | pbesol | 420 eV | 128 | one point | -1 | −610.98122 | 0.527 3.127 4.043 4.210 |
| VASP | supercell | pbesol | 420 eV | 128 | one point | -1 | −610.97833 | 0.524 3.127 4.045 4.207 |
| VASP | supercell | pbesol | 420 eV | 128 | one point |  | −614.12680 | 0.467 3.113 4.033 4.197; 0.315 0.484 3.162 4.080 |
| VASP | supercell | pbesol | 420 eV | 128 | one point |  | −614.12701 | 0.475 3.119 4.038 4.203; 0.323 0.493 3.167 4.086 |
| VASP | supercell | r2scan+rvv10 | 420 eV | 128 | one point |  | −973.54983 | −0.020 0.173 3.434 4.403 |
| VASP | supercell | r2scan+rvv10 | 420 eV | 128 | one point | +1 | −978.61832 | 0.060 0.243 3.455 4.401 |
| VASP | supercell distorted for a carrier | pbesol | 420 eV | 128 | one point | +1 | −616.31615 | 0.232 0.396 2.420 3.419 |
| VASP | supercell distorted for a carrier | pbesol | 420 eV | 128 | one point | +1 | −617.08768 | 0.061 0.218 2.943 3.847 |
| VASP | supercell distorted for a carrier | pbesol | 420 eV | 128 | one point | +1 | −617.05480 | 0.074 0.236 2.946 3.851 |
| VASP | supercell distorted for a carrier | pbesol | 420 eV | 128 | one point | +1 | −617.08883 | 0.104 0.255 2.972 3.876 |
| VASP | supercell distorted for a carrier | r2scan+rvv10 | 420 eV | 128 | one point | +1 | −977.89771 | −0.030 0.159 2.967 3.817 |
| VASP | supercell | pbesol | 420 eV | 128 | one point | +1 | −617.25723 | 0.256 0.421 3.149 4.073 |
